# Phonons of NaCl in DFT: K2Na5Li19Cu4Ag2Cl32

Calculated with VASP (r²SCAN+rVV10) and phonopy.

## The displacements

| Run | Atom | Displacement (Å) | Energy above the undisplaced cell (meV) | Restoring force over displacement (eV/Å²) | Electronic steps |
| --- | --- | --- | --- | --- | --- |
| 1 | Na 1 | 0.0107 0.0053 0.0160 | 0.55 | 2.445 | 11 |
| 2 | Cl 21 | 0.0107 0.0053 0.0160 | 0.61 | 3.054 | 11 |
| 3 | Na 1 | −0.0107 −0.0053 −0.0160 | 0.55 | 2.445 | 13 |
| 4 | Cl 21 | −0.0107 −0.0053 −0.0160 | 0.61 | 3.052 | 12 |

## The run that the report quotes

```
DAV:   5    -0.266176608494E+03    0.14913E-02   -0.55790E-04   416   0.115E-01    0.563E-02
DAV:   6    -0.266175833989E+03    0.77450E-03   -0.99333E-05   528   0.584E-02    0.274E-02
DAV:   7    -0.266175974295E+03   -0.14031E-03   -0.71012E-06   368   0.167E-02    0.765E-03
DAV:   8    -0.266175872614E+03    0.10168E-03   -0.21757E-06   272   0.763E-03    0.523E-03
DAV:   9    -0.266175911554E+03   -0.38940E-04   -0.12561E-06   240   0.545E-03    0.225E-03
DAV:  10    -0.266175916250E+03   -0.46964E-05   -0.23302E-07   224   0.341E-03    0.111E-03
DAV:  11    -0.266175917408E+03   -0.11577E-05   -0.13484E-07   224   0.178E-03
   1 F= -.26617592E+03 E0= -.26617592E+03  d E =-.804909E-14
```

```
  FREE ENERGIE OF THE ION-ELECTRON SYSTEM (eV)
  ---------------------------------------------------
  free  energy   TOTEN  =      -266.17591741 eV

  energy  without entropy=     -266.17591741  energy(sigma->0) =     -266.17591741
 POSITION                                       TOTAL-FORCE (eV/Angst)
 -----------------------------------------------------------------------------------
     -2.77580      5.55160     11.10320        -0.001085     -0.001272     -0.001999
     -2.77580      8.32740     13.87900        -0.000570      0.001347     -0.000368
     -2.77580      5.55160     -0.00000        -0.000561      0.001370     -0.000356
     -2.77580      8.32740      2.77580        -0.001069     -0.001255     -0.002022
      2.77580      2.77580      8.32740         0.007670      0.000898      0.002555
     -2.77580      2.77580      2.77580         0.001018     -0.000247     -0.000116
      0.00000      5.55160     13.87900         0.001746      0.000823      0.011926
     -5.55160      5.55160      8.32740         0.001682      0.004336      0.002541
      0.00000      5.55160      2.77580         0.000002     -0.001627     -0.000116
     -0.00000      8.32740      5.55160         0.001721      0.004260      0.002588
     -5.55160      8.32740      0.00000         0.001656      0.000806      0.013338
      0.00000      2.77580      5.55160        -0.000865     -0.000126     -0.000790
     -2.77580      2.77580      8.32740         0.008168      0.000861      0.002469
     -5.55160     11.10320      8.32740        -0.000890     -0.000131     -0.000775
     -2.77580     11.10320     11.10320         0.001013     -0.000259     -0.000120
     -5.55160      5.55160      2.77580         0.000003      0.000162     -0.001096
     -5.55160      8.32740      5.55160        -0.000874      0.000528      0.000042
     -2.77580      5.55160      5.55160         0.000509     -0.000534      0.000641
     -2.77580      8.32740      8.32740         0.000501     -0.000534      0.000653
      0.00000      5.55160      8.32740        -0.000878      0.000526      0.000042
      0.01069      0.00535      0.01604        -0.032905     -0.016321     -0.048792
     -0.00000      2.77580      2.77580        -0.000311      0.004276      0.004029
      0.00000      5.55160      5.55160         0.000234      0.000179     -0.000251
      0.00000      8.32740      8.32740        -0.000206     -0.002429      0.001391
     -5.55160      8.32740      2.77580         0.000195      0.000119      0.001110
      0.00000      2.77580      8.32740         0.001164     -0.000198     -0.000503
     -8.32740     11.10320      8.32740         0.005271     -0.000081      0.005173
      2.77580      2.77580      5.55160         0.005155     -0.000064      0.004918
      2.77580      5.55160      8.32740         0.000671     -0.001639     -0.000982
     -2.77580      5.55160      2.77580         0.000075      0.000199      0.000574
     -2.77580      8.32740      5.55160         0.002644      0.002973     -0.001245
     -2.77580     11.10320      8.32740        -0.001921     -0.000263      0.000405
     -5.55160     11.10320     11.10320        -0.000228      0.004151      0.003916
     -8.32740      8.32740      5.55160         0.000588     -0.001660     -0.001022
     -5.55160      8.32740      8.32740         0.000138      0.000232     -0.000132
     -2.77580      5.55160      8.32740         0.002627      0.003012     -0.001185
     -2.77580      8.32740     11.10320        -0.000022      0.000229      0.000640
     -0.00000      5.55160     11.10320         0.000218      0.000108      0.001161
     -5.55160      5.55160      5.55160        -0.000324     -0.002452      0.001383
     -2.77580      2.77580      5.55160        -0.001959     -0.000305      0.000374
 -----------------------------------------------------------------------------------
    total drift:                               -0.000773      0.000637      0.000653
```

## Frequencies at the wave vectors that the supercell holds, in THz

(0.200, −0.100, 0.300): 2.47 2.80 4.95 5.28 5.80 6.36

(−0.000, 0.500, 0.500): 2.59 2.59 4.31 5.90 5.90 6.21

(−0.300, 0.150, 0.050): 3.04 3.71 4.60 4.92 5.46 6.91

(0.200, 0.400, −0.200): 3.29 4.08 4.14 5.52 5.94 5.96

(0.500, −0.250, 0.250): 3.64 3.64 4.51 5.08 6.10 6.10

Further known sources of error: the phonons' missing dipole–dipole term.
